# Thermal expansion and heat capacity: Sr3Y13Al4, polymorph S10

Sr3Y13Al4 is treated as an alloy, with no charges.

Thermal expansion and heat capacity of polymorph S10, from harmonic phonons in the learned potential
| At 300 K | Value | Error bar | The bar covers |
| --- | --- | --- | --- |
| Volume expansion, first order (10⁻⁶/K) | 33.7 | ±1.1 | supercell, mesh and strain |
| Grüneisen parameter, αBV/Cv | 0.98 | ±0.04 | supercell, mesh and strain |
| Cp (J/(K mol of atoms)) | 24.25 | ±0.03 | supercell, mesh and strain; the expansion's bar |
| Vibrational entropy (J/(K mol of atoms)) | 40.47 | ±0.02 | supercell, mesh and strain |
| Static bulk modulus (GPa) | 36.8 | ±0.1 | supercell, mesh and strain |
| Cp (J/(g K)) | 0.318 | ±0.001 | supercell, mesh and strain; the expansion's bar |
| Debye temperature of the hot limit, from the mean square frequency (K) | 261 | not calculated | nothing |

Linear expansion of S10 at 300 K, to first order (10⁻⁶/K)
| Run | Along a | Along b | Along c | Least principal value | Middle | Greatest |
| --- | --- | --- | --- | --- | --- | --- |
| Main | 13.4 | 6.2 | 14.7 | 4.6 | 13.4 | 15.7 |
| Repeated with other settings | 13.7 | 7.4 | 12.1 | 5.2 | 13.7 | 13.7 |

Against temperature
| T (K) | Volume expansion, first order (10⁻⁶/K) | Volume expansion, quasi-harmonic over volume (10⁻⁶/K) | Cp, first order (J/(g K)) | Bulk modulus, quasi-harmonic over volume (GPa) |
| --- | --- | --- | --- | --- |
| 100 | 26.2 | none | 0.246 | none |
| 200 | 32.2 | none | 0.303 | none |
| 300 | 33.7 | none | 0.318 | none |
| 400 | 34.3 | none | 0.324 | none |
| 600 | 34.7 | none | 0.330 | none |
| 900 | 34.9 | none | 0.336 | none |

Sources of the error bar on the first-order volume expansion of S10, added in quadrature
| Source | Arithmetic | Change (10⁻⁶/K) |
| --- | --- | --- |
| supercell, mesh and strain | 32.65 − 33.72 | −1.07 |

Limits and warnings
No bar covers anharmonicity beyond the quasi-harmonic level or the functional's error.
For S10 the route over volume gave too little to compare with, so the expansion's bar lacks the two theories' difference, which may be its largest part.
With the force constants interpolated between the supercell's own wave vectors, S10 has imaginary modes down to 0.60i THz, which are left out of any sum that meets them. At q = (0, 1/2, 0) in the conventional cell's reciprocal axes, interpolation gives 0.60i THz, and a supercell that holds that wave vector gives 0.60i THz. So the structure may distort when cold, and values that hang on the lowest modes are unsure.
Values above room temperature assume that the phase survives. The electrons' heat capacity is left out.

Wall time and hardware
The relaxation and the phonons at rest, under strain and at each volume, with their tests, in the learned potential, for S10 (60 atoms in the cell): 412 s on one H100 and 20 CPU cores, both shared with up to five other calculations.
